# A swap for S509: Rb9Ca5Sn4H27

Its self-consistent runs, the preliminary ones and those for corrections included. Energies and band edges depend on the cutoff and k-points, and different programs and functionals share no zero. A gap that is reported also takes in k-points off these meshes
| Program | Functional | Cutoff (eV) | Cell | Å³/atom | k-points | Energy (eV) | Band edges on its mesh (eV) | Pressure (GPa) | Largest force (eV/Å) |
| --- | --- | --- | --- | --- | --- | --- | --- | --- | --- |
| Our DFT code | r2scan+rvv10 | 500 | Rb9Ca5Sn4H27 | 19.260 | 8 | −63182.66125 | 3.1905 5.4969 | −0.046 | 0.0343 |
| Our DFT code | r2scan+rvv10 | 500 | Rb9Ca5Sn4H27 | 19.070 | 8 | −63182.66828 | 3.3583 5.5532 | −0.001 | 0.0029 |
| Our DFT code | r2scan+rvv10 | 500 | Rb9Ca5Sn4H27 | 19.070 | 28 | −63182.67092 | 3.3580 5.5531 | −0.002 | 0.0088 |
| Our DFT code | r2scan+rvv10 | 500 | Rb27Sn12Ca15H81 | 19.070 | 3 | −189547.57166 | 3.2795 5.7093 | 0.011 | 0.0074 |
| Our DFT code | r2scan+rvv10 (spin) | 500 | Rb27Sn12Ca15H81 | 19.070 | 3 | −189547.57166 | 3.2795 5.7093 | 0.011 | 0.0074 |
| Our DFT code | r2scan+rvv10 | 500 | Rb27Ca15Sn12H81 | 19.070 | 3 | −189547.45980 | 3.2601 5.6626 | −0.055 | 0.0215 |
| Our DFT code | r2scan+rvv10 (spin) | 500 | Rb27Ca15Sn12H81 | 19.070 | 3 | −189547.45980 | 3.2601 5.6626 | −0.055 | 0.0215 |
| Our DFT code | r2scan+rvv10 | 500 | Rb27Ca15Sn12H81 | 19.070 | 3 | −189547.51493 | 3.2759 5.6143 | −0.087 | 0.0086 |
| Our DFT code | r2scan+rvv10 (spin) | 500 | Rb27Ca15Sn12H81 | 19.070 | 3 | −189547.51493 | 3.2759 5.6143 | −0.087 | 0.0086 |
| Our DFT code | r2scan+rvv10 | 500 | Rb9Ca5Sn4H27 | 19.070 | 14 | −63182.66857 | 3.3544 5.5531 | −0.001 | 0.0030 |
| Our DFT code | r2scan+rvv10 | 500 | Rb9Ca5Sn4H27 | 19.070 | 8 | −63182.66828 | 3.3582 5.5532 |  |  |
| Our DFT code | r2scan+rvv10 | 500 | Rb9Ca5Sn4H27 | 19.070 | 7 | −63182.67086 | 3.3426 5.5531 | −0.002 | 0.0094 |
| Our DFT code | r2scan+rvv10 | 500 | Rb27Sn12Ca15H81 | 19.070 | 6 | −189547.57035 | 3.2890 5.6736 | 0.011 | 0.0076 |
| Our DFT code | r2scan+rvv10 | 500 | Rb27Ca15Sn12H81 | 19.070 | 6 | −189547.51154 | 3.3046 5.6143 | −0.087 | 0.0085 |
| Our DFT code | r2scan+rvv10 | 500 | Rb27Ca15Sn12H81 | 19.070 | 6 | −189547.45697 | 3.2681 5.6627 | −0.054 | 0.0218 |
| Our DFT code | r2scan+rvv10 | 500 | Rb27Ca15Sn12H81 | 19.070 | 3 | −189548.04504 | 3.3542 5.6818 | −0.101 | 0.0074 |
| Our DFT code | r2scan+rvv10 | 500 | Rb27Ca15Sn12H81 | 19.070 | 6 | −189548.04098 | 3.3802 5.6707 | −0.101 | 0.0087 |
